# The linear electro-optic effect: Au5I4Cl, polymorph F1

The nominal charges in Au5I4Cl are Au +1, I -1 and Cl -1.

## Ordering F1-219 (P1)

It stands for 35% of the polymorph at 300 K. Its modes are its own, so what follows isn't averaged with other orderings.

The modes are from r²SCAN+rVV10, and the response to a field from r²SCAN, in our DFT code.

A field changes the inverse of ε∞ by r times the field, which is the linear electro-optic effect. In a field too fast for the crystal to change its shape, r has two parts. The electrons' is −4d/n⁴ along a principal axis, from the second-harmonic tensor d that was calculated with the piezoelectricity. In pm/V, with the light's pairs xx, yy, zz, yz, xz and xy as rows and the field along x, y and z as columns, it is:

```
 0.023   0.010  -0.238
 0.023   0.107  -0.071
 0.049   0.086  -0.493
 0.102  -0.083   0.072
-0.281   0.102   0.041
 0.010   0.023   0.086
```

The ions' part comes from modes that both carry a dipole p and have a Raman tensor R. A field E moves the mode by p·E/ω², which changes ε∞ by 4πR/V times that. The dipoles and tensors are those calculated for the infrared and Raman spectra. Each mode gives the following to r₃₃, the largest entry of the whole, and to its own largest entry, in pm/V:

| cm⁻¹ | Symmetry | Size of p (e/√amu) | Size of R (Å²/√amu) | To r₃₃ | Its largest |
| --- | --- | --- | --- | --- | --- |
| 16.9 | A | 0.0046 | 0.267 | -0.0019 | 0.0148 |
| 17.2 | A | 0.0060 | 0.156 | 0.0000 | 0.0134 |
| 23.6 | A | 0.0016 | 0.216 | 0.0023 | 0.0025 |
| 25.5 | A | 0.0033 | 0.123 | 0.0004 | 0.0016 |
| 25.8 | A | 0.0034 | 0.202 | -0.0038 | 0.0038 |
| 26.5 | A | 0.0080 | 0.379 | -0.0224 | 0.0224 |
| 26.8 | A | 0.0055 | 0.186 | -0.0006 | 0.0051 |
| 27.7 | A | 0.0065 | 0.109 | -0.0032 | 0.0045 |
| 27.8 | A | 0.0045 | 0.372 | -0.0043 | 0.0084 |
| 28.2 | A | 0.0056 | 0.319 | 0.0074 | 0.0077 |
| 29.0 | A | 0.0036 | 0.151 | -0.0017 | 0.0018 |
| 31.1 | A | 0.0076 | 0.089 | -0.0005 | 0.0030 |
| 31.8 | A | 0.0079 | 0.309 | -0.0074 | 0.0126 |
| 32.0 | A | 0.0153 | 0.433 | -0.0015 | 0.0180 |
| 32.4 | A | 0.0059 | 0.477 | -0.0073 | 0.0109 |
| 32.9 | A | 0.0080 | 0.274 | -0.0004 | 0.0077 |
| 33.6 | A | 0.0143 | 0.959 | 0.0037 | 0.0473 |
| 34.0 | A | 0.0145 | 0.674 | -0.0008 | 0.0212 |
| 34.2 | A | 0.0089 | 0.438 | -0.0010 | 0.0117 |
| 35.0 | A | 0.0037 | 0.740 | -0.0045 | 0.0081 |
| 35.5 | A | 0.0145 | 0.567 | -0.0054 | 0.0209 |
| 36.3 | A | 0.0104 | 0.634 | -0.0004 | 0.0181 |
| 37.1 | A | 0.0135 | 1.689 | -0.0350 | 0.0472 |
| 37.9 | A | 0.0137 | 2.389 | 0.0045 | 0.1073 |
| 38.0 | A | 0.0257 | 2.136 | -0.0072 | 0.1875 |
| 39.8 | A | 0.0097 | 0.647 | -0.0020 | 0.0134 |
| 39.9 | A | 0.0221 | 0.653 | -0.0006 | 0.0305 |
| 40.7 | A | 0.0206 | 0.678 | 0.0038 | 0.0302 |
| 40.8 | A | 0.0265 | 0.598 | -0.0016 | 0.0388 |
| 42.0 | A | 0.0198 | 0.315 | 0.0058 | 0.0103 |
| 42.6 | A | 0.0126 | 0.535 | 0.0034 | 0.0126 |
| 43.6 | A | 0.0298 | 0.369 | 0.0003 | 0.0202 |
| 43.7 | A | 0.0762 | 0.246 | -0.0022 | 0.0301 |
| 44.6 | A | 0.0124 | 0.591 | -0.0140 | 0.0140 |
| 45.8 | A | 0.0393 | 0.527 | 0.0078 | 0.0283 |
| 45.9 | A | 0.0295 | 0.346 | 0.0085 | 0.0255 |
| 46.4 | A | 0.0429 | 0.394 | 0.0004 | 0.0266 |
| 47.4 | A | 0.1807 | 0.567 | -0.0007 | 0.2089 |
| 47.4 | A | 0.0991 | 0.682 | 0.0001 | 0.0992 |
| 48.0 | A | 0.1328 | 0.368 | 0.0006 | 0.0866 |
| 48.4 | A | 0.0989 | 0.515 | 0.0017 | 0.0737 |
| 48.8 | A | 0.0707 | 0.427 | 0.0004 | 0.0301 |
| 49.5 | A | 0.0207 | 0.314 | 0.0002 | 0.0125 |
| 51.1 | A | 0.1086 | 0.119 | -0.0003 | 0.0175 |
| 52.2 | A | 0.1145 | 0.236 | -0.0001 | 0.0372 |
| 53.3 | A | 0.0453 | 0.568 | 0.0088 | 0.0597 |
| 54.6 | A | 0.0428 | 0.660 | 0.0058 | 0.0353 |
| 55.6 | A | 0.0382 | 0.522 | -0.0036 | 0.0201 |
| 56.0 | A | 0.0099 | 0.932 | -0.0089 | 0.0138 |
| 57.7 | A | 0.0122 | 0.796 | 0.0020 | 0.0103 |
| 58.7 | A | 0.0125 | 0.407 | 0.0002 | 0.0066 |
| 60.4 | A | 0.0470 | 0.471 | 0.0188 | 0.0277 |
| 61.2 | A | 0.0487 | 0.241 | -0.0002 | 0.0109 |
| 61.4 | A | 0.0113 | 0.400 | -0.0027 | 0.0067 |
| 62.2 | A | 0.0176 | 0.763 | -0.0018 | 0.0154 |
| 62.4 | A | 0.0279 | 0.528 | 0.0022 | 0.0160 |
| 62.7 | A | 0.0165 | 0.427 | 0.0039 | 0.0072 |
| 64.5 | A | 0.0208 | 0.509 | -0.0170 | 0.0170 |
| 65.2 | A | 0.0191 | 0.441 | -0.0080 | 0.0080 |
| 65.3 | A | 0.0060 | 0.472 | -0.0019 | 0.0023 |
| 65.6 | A | 0.0096 | 0.488 | 0.0010 | 0.0046 |
| 65.8 | A | 0.0065 | 0.650 | 0.0009 | 0.0027 |
| 67.1 | A | 0.0082 | 0.311 | 0.0019 | 0.0019 |
| 67.3 | A | 0.0077 | 0.246 | 0.0000 | 0.0015 |
| 68.4 | A | 0.0596 | 1.349 | 0.0710 | 0.0710 |
| 69.2 | A | 0.0525 | 1.426 | -0.0824 | 0.0824 |
| 73.3 | A | 0.0460 | 0.777 | -0.0267 | 0.0267 |
| 76.8 | A | 0.0146 | 0.230 | -0.0002 | 0.0017 |
| 77.4 | A | 0.0031 | 0.922 | 0.0000 | 0.0014 |
| 77.6 | A | 0.0137 | 0.864 | -0.0013 | 0.0051 |
| 78.1 | A | 0.0050 | 0.327 | -0.0001 | 0.0008 |
| 78.6 | A | 0.0120 | 0.642 | -0.0006 | 0.0037 |
| 80.0 | A | 0.0106 | 0.585 | -0.0001 | 0.0023 |
| 93.9 | A | 0.2230 | 0.381 | 0.0000 | 0.0350 |
| 96.1 | A | 0.2045 | 0.375 | -0.0008 | 0.0402 |
| 97.9 | A | 0.0552 | 0.654 | 0.0000 | 0.0175 |
| 98.0 | A | 0.0501 | 0.817 | -0.0020 | 0.0141 |
| 102.3 | A | 0.0176 | 5.648 | 0.0001 | 0.0405 |
| 102.4 | A | 0.0023 | 5.559 | -0.0001 | 0.0046 |
| 113.8 | A | 0.0184 | 2.936 | 0.0001 | 0.0152 |
| 115.3 | A | 0.0335 | 1.180 | 0.0004 | 0.0122 |
| 115.7 | A | 0.0089 | 1.777 | -0.0012 | 0.0041 |
| 117.8 | A | 0.0110 | 1.824 | -0.0070 | 0.0070 |
| 121.2 | A | 0.0038 | 3.138 | -0.0034 | 0.0040 |
| 125.1 | A | 0.0156 | 1.780 | -0.0012 | 0.0058 |
| 128.3 | A | 0.0174 | 2.370 | -0.0181 | 0.0181 |
| 129.1 | A | 0.0140 | 1.438 | -0.0056 | 0.0063 |
| 138.5 | A | 0.0118 | 3.310 | -0.0113 | 0.0113 |
| 140.8 | A | 0.0146 | 6.473 | 0.0022 | 0.0279 |
| 146.2 | A | 0.0990 | 0.298 | 0.0017 | 0.0091 |
| 146.7 | A | 0.1225 | 0.466 | 0.0000 | 0.0076 |
| 152.0 | A | 0.0619 | 0.346 | -0.0003 | 0.0034 |
| 152.7 | A | 0.1208 | 0.376 | 0.0008 | 0.0093 |
| 157.2 | A | 0.0095 | 1.568 | 0.0002 | 0.0027 |
| 159.6 | A | 0.0053 | 7.390 | -0.0044 | 0.0101 |
| 164.6 | A | 0.0129 | 7.300 | -0.0080 | 0.0202 |
| 168.5 | A | 0.1561 | 6.052 | 0.0228 | 0.2155 |
| 169.1 | A | 0.0683 | 13.936 | -0.0083 | 0.2175 |
| 169.8 | A | 0.1760 | 3.555 | 0.0070 | 0.1399 |
| 179.2 | A | 0.0062 | 3.639 | -0.0002 | 0.0038 |
| 180.5 | A | 0.1208 | 0.584 | 0.0007 | 0.0066 |
| 181.6 | A | 0.0512 | 2.217 | -0.0228 | 0.0228 |
| 184.8 | A | 0.1416 | 0.285 | 0.0012 | 0.0051 |
| 186.7 | A | 0.1103 | 0.460 | -0.0018 | 0.0059 |
| 190.7 | A | 0.0583 | 1.048 | -0.0020 | 0.0054 |
| 193.1 | A | 0.0106 | 0.903 | -0.0006 | 0.0011 |
| 194.5 | A | 0.2047 | 0.430 | -0.0043 | 0.0096 |
| 196.8 | A | 0.2097 | 0.446 | 0.0136 | 0.0136 |
| 200.2 | A | 0.0271 | 0.413 | -0.0009 | 0.0010 |
| 210.0 | A | 0.2118 | 0.798 | 0.0000 | 0.0185 |
| 212.7 | A | 0.2839 | 1.478 | -0.0001 | 0.0419 |
| 214.5 | A | 0.1778 | 1.568 | 0.0001 | 0.0284 |
| 215.7 | A | 0.0279 | 0.562 | 0.0003 | 0.0020 |
| 280.7 | A | 0.0914 | 3.088 | 0.0205 | 0.0205 |
| 281.3 | A | 0.3297 | 6.922 | 0.1651 | 0.1651 |
| 283.3 | A | 0.1939 | 3.231 | 0.0457 | 0.0457 |
| 284.7 | A | 0.1313 | 6.990 | -0.0663 | 0.0663 |

Together with the electrons' part, the tensor at zero strain is:

```
 0.022  -0.006  -0.144
 0.043   0.154   0.044
 0.060   0.106  -0.499
 0.110  -0.074   0.126
-0.235   0.104   0.058
 0.024   0.028   0.084
```

So r₃₃ is -0.493 from the electrons plus -0.007 from the ions, or -0.499 pm/V. The estimate for d gives an error of 0.001, an error of 0.594 Å² in each atom's Raman slopes 0.017, the tests of the frequencies 0.000 and the error of ε∞ 0.003, which is 0.017 in quadrature. A slow field also strains the crystal, which adds a part that isn't included. The light's frequency is taken as zero.

The error bars are numerical, and rounded up. They leave out the functional's own error, which is usually the larger, and all effects of temperature.

## Ordering F1-58 (P1)

It stands for 33% of the polymorph at 300 K. Its modes are its own, so what follows isn't averaged with other orderings.

The modes are from r²SCAN+rVV10, and the response to a field from r²SCAN, in our DFT code.

A field changes the inverse of ε∞ by r times the field, which is the linear electro-optic effect. In a field too fast for the crystal to change its shape, r has two parts. The electrons' is −4d/n⁴ along a principal axis, from the second-harmonic tensor d that was calculated with the piezoelectricity. In pm/V, with the light's pairs xx, yy, zz, yz, xz and xy as rows and the field along x, y and z as columns, it is:

```
-0.084  -0.040  -0.018
-0.001  -0.031   0.229
-0.121  -0.060   0.191
-0.114   0.268  -0.051
-0.022  -0.114  -0.101
-0.040   0.000  -0.097
```

The ions' part comes from modes that both carry a dipole p and have a Raman tensor R. A field E moves the mode by p·E/ω², which changes ε∞ by 4πR/V times that. The dipoles and tensors are those calculated for the infrared and Raman spectra. Each mode gives the following to r₄₂, the largest entry of the whole, and to its own largest entry, in pm/V:

| cm⁻¹ | Symmetry | Size of p (e/√amu) | Size of R (Å²/√amu) | To r₄₂ | Its largest |
| --- | --- | --- | --- | --- | --- |
| 17.1 | A | 0.0053 | 0.214 | -0.0172 | 0.0172 |
| 17.9 | A | 0.0061 | 0.121 | 0.0001 | 0.0106 |
| 23.0 | A | 0.0026 | 0.337 | -0.0003 | 0.0078 |
| 24.7 | A | 0.0023 | 0.322 | -0.0001 | 0.0073 |
| 25.4 | A | 0.0039 | 0.251 | 0.0001 | 0.0042 |
| 26.1 | A | 0.0034 | 0.296 | 0.0000 | 0.0085 |
| 26.8 | A | 0.0019 | 0.259 | -0.0001 | 0.0033 |
| 27.7 | A | 0.0040 | 0.378 | 0.0001 | 0.0100 |
| 28.4 | A | 0.0040 | 0.350 | 0.0005 | 0.0097 |
| 29.2 | A | 0.0049 | 0.208 | -0.0001 | 0.0029 |
| 29.5 | A | 0.0027 | 0.289 | -0.0024 | 0.0029 |
| 29.9 | A | 0.0030 | 0.653 | -0.0011 | 0.0109 |
| 31.2 | A | 0.0013 | 0.811 | 0.0045 | 0.0045 |
| 32.0 | A | 0.0076 | 0.682 | 0.0001 | 0.0400 |
| 32.1 | A | 0.0069 | 0.383 | 0.0064 | 0.0164 |
| 33.0 | A | 0.0070 | 0.363 | -0.0058 | 0.0060 |
| 33.8 | A | 0.0074 | 0.671 | -0.0045 | 0.0145 |
| 33.9 | A | 0.0105 | 0.353 | -0.0009 | 0.0154 |
| 34.0 | A | 0.0078 | 0.924 | -0.0166 | 0.0190 |
| 34.8 | A | 0.0087 | 0.611 | -0.0001 | 0.0212 |
| 34.9 | A | 0.0066 | 1.153 | -0.0016 | 0.0249 |
| 35.8 | A | 0.0060 | 0.709 | -0.0022 | 0.0094 |
| 37.1 | A | 0.0145 | 0.837 | 0.0192 | 0.0309 |
| 37.8 | A | 0.0160 | 1.550 | 0.0828 | 0.0828 |
| 38.4 | A | 0.0207 | 0.930 | -0.0229 | 0.0505 |
| 39.6 | A | 0.0019 | 1.249 | 0.0008 | 0.0054 |
| 40.0 | A | 0.0280 | 2.390 | -0.0276 | 0.1805 |
| 41.0 | A | 0.0098 | 1.190 | -0.0116 | 0.0154 |
| 41.9 | A | 0.0176 | 0.366 | -0.0013 | 0.0129 |
| 42.8 | A | 0.0135 | 0.273 | 0.0024 | 0.0076 |
| 43.5 | A | 0.0563 | 0.880 | -0.0161 | 0.1064 |
| 44.0 | A | 0.0222 | 0.677 | 0.0279 | 0.0279 |
| 44.1 | A | 0.0616 | 0.361 | -0.0046 | 0.0344 |
| 44.2 | A | 0.0640 | 0.187 | 0.0218 | 0.0218 |
| 45.4 | A | 0.0348 | 0.324 | 0.0245 | 0.0245 |
| 46.0 | A | 0.0574 | 0.178 | 0.0014 | 0.0185 |
| 47.0 | A | 0.1022 | 0.492 | 0.1073 | 0.1073 |
| 47.4 | A | 0.1106 | 1.060 | -0.0158 | 0.2146 |
| 47.8 | A | 0.1939 | 0.489 | -0.1255 | 0.1268 |
| 48.5 | A | 0.1065 | 0.539 | -0.0443 | 0.0682 |
| 49.3 | A | 0.0687 | 0.314 | 0.0076 | 0.0374 |
| 50.3 | A | 0.0127 | 0.919 | -0.0202 | 0.0202 |
| 51.3 | A | 0.0661 | 0.420 | 0.0050 | 0.0400 |
| 52.1 | A | 0.0826 | 0.210 | 0.0058 | 0.0205 |
| 53.0 | A | 0.0485 | 0.465 | -0.0031 | 0.0332 |
| 53.3 | A | 0.0354 | 0.469 | 0.0002 | 0.0357 |
| 54.3 | A | 0.0528 | 0.908 | 0.0737 | 0.0737 |
| 55.9 | A | 0.0419 | 0.716 | 0.0026 | 0.0397 |
| 57.0 | A | 0.0823 | 0.122 | -0.0002 | 0.0252 |
| 58.3 | A | 0.0301 | 1.006 | -0.0357 | 0.0357 |
| 59.5 | A | 0.0272 | 0.329 | -0.0083 | 0.0083 |
| 60.2 | A | 0.0229 | 0.449 | -0.0002 | 0.0113 |
| 61.1 | A | 0.0344 | 0.688 | -0.0035 | 0.0301 |
| 61.5 | A | 0.0191 | 0.346 | -0.0034 | 0.0071 |
| 62.0 | A | 0.0079 | 0.316 | 0.0000 | 0.0035 |
| 62.4 | A | 0.0153 | 0.740 | -0.0004 | 0.0203 |
| 62.5 | A | 0.0149 | 0.294 | -0.0009 | 0.0055 |
| 63.2 | A | 0.0071 | 0.669 | 0.0037 | 0.0038 |
| 63.7 | A | 0.0053 | 0.670 | 0.0016 | 0.0036 |
| 64.3 | A | 0.0133 | 0.705 | 0.0023 | 0.0099 |
| 65.3 | A | 0.0444 | 0.309 | 0.0022 | 0.0081 |
| 66.0 | A | 0.0257 | 0.561 | -0.0009 | 0.0145 |
| 67.2 | A | 0.0126 | 0.548 | 0.0001 | 0.0065 |
| 68.0 | A | 0.0145 | 1.596 | -0.0003 | 0.0227 |
| 68.9 | A | 0.0741 | 0.846 | 0.0000 | 0.0569 |
| 69.1 | A | 0.0302 | 1.683 | 0.0022 | 0.0330 |
| 72.6 | A | 0.0487 | 0.171 | 0.0001 | 0.0066 |
| 73.4 | A | 0.0080 | 0.513 | 0.0017 | 0.0021 |
| 74.1 | A | 0.0079 | 0.514 | 0.0005 | 0.0019 |
| 75.4 | A | 0.0076 | 0.480 | 0.0009 | 0.0016 |
| 79.7 | A | 0.0078 | 0.622 | 0.0007 | 0.0021 |
| 80.1 | A | 0.0175 | 0.195 | -0.0001 | 0.0029 |
| 81.5 | A | 0.0031 | 0.675 | 0.0000 | 0.0010 |
| 92.9 | A | 0.2609 | 0.348 | -0.0074 | 0.0369 |
| 95.9 | A | 0.0294 | 0.522 | 0.0021 | 0.0095 |
| 97.4 | A | 0.0895 | 3.429 | -0.0223 | 0.1410 |
| 97.9 | A | 0.1410 | 0.957 | -0.0119 | 0.0715 |
| 98.4 | A | 0.0465 | 4.143 | 0.0280 | 0.0704 |
| 107.0 | A | 0.0210 | 5.560 | -0.0056 | 0.0495 |
| 109.9 | A | 0.0063 | 0.675 | -0.0009 | 0.0012 |
| 113.7 | A | 0.0286 | 1.723 | -0.0081 | 0.0161 |
| 118.1 | A | 0.0061 | 1.599 | 0.0008 | 0.0037 |
| 119.7 | A | 0.0143 | 2.002 | 0.0000 | 0.0132 |
| 121.1 | A | 0.0224 | 1.751 | 0.0007 | 0.0091 |
| 122.8 | A | 0.0232 | 2.195 | -0.0028 | 0.0098 |
| 129.2 | A | 0.0094 | 1.333 | -0.0012 | 0.0033 |
| 134.8 | A | 0.0069 | 3.915 | 0.0002 | 0.0106 |
| 135.9 | A | 0.0241 | 0.854 | 0.0004 | 0.0046 |
| 143.8 | A | 0.0299 | 2.152 | -0.0098 | 0.0152 |
| 144.5 | A | 0.0205 | 6.670 | -0.0011 | 0.0382 |
| 148.4 | A | 0.0836 | 0.824 | 0.0073 | 0.0128 |
| 149.3 | A | 0.1887 | 1.074 | -0.0013 | 0.0594 |
| 151.8 | A | 0.0811 | 0.995 | 0.0107 | 0.0152 |
| 159.1 | A | 0.0255 | 6.753 | 0.0002 | 0.0461 |
| 161.6 | A | 0.1437 | 2.170 | 0.0006 | 0.0830 |
| 162.9 | A | 0.0428 | 9.517 | -0.0028 | 0.0966 |
| 167.7 | A | 0.0485 | 6.410 | -0.0038 | 0.0793 |
| 171.6 | A | 0.0196 | 4.858 | 0.0003 | 0.0228 |
| 174.7 | A | 0.0247 | 12.127 | 0.0007 | 0.0540 |
| 175.3 | A | 0.1663 | 0.764 | -0.0006 | 0.0271 |
| 176.4 | A | 0.1018 | 0.768 | -0.0003 | 0.0156 |
| 183.0 | A | 0.0410 | 1.434 | 0.0005 | 0.0096 |
| 187.3 | A | 0.0421 | 1.339 | 0.0010 | 0.0081 |
| 188.0 | A | 0.1462 | 1.006 | -0.0042 | 0.0195 |
| 188.5 | A | 0.1018 | 1.648 | 0.0040 | 0.0213 |
| 192.5 | A | 0.0378 | 0.642 | 0.0008 | 0.0025 |
| 195.7 | A | 0.0693 | 0.718 | 0.0005 | 0.0047 |
| 196.4 | A | 0.2754 | 0.324 | 0.0001 | 0.0116 |
| 199.8 | A | 0.0879 | 0.609 | 0.0003 | 0.0099 |
| 211.0 | A | 0.3148 | 0.288 | 0.0070 | 0.0070 |
| 213.1 | A | 0.2021 | 1.130 | -0.0016 | 0.0190 |
| 213.6 | A | 0.1302 | 2.208 | 0.0306 | 0.0306 |
| 217.7 | A | 0.0214 | 0.578 | 0.0001 | 0.0012 |
| 281.0 | A | 0.2502 | 6.145 | 0.0000 | 0.1106 |
| 282.8 | A | 0.2249 | 2.412 | 0.0000 | 0.0439 |
| 283.2 | A | 0.1082 | 5.449 | 0.0000 | 0.0412 |
| 287.6 | A | 0.2276 | 8.263 | 0.0000 | 0.1360 |

Together with the electrons' part, the tensor at zero strain is:

```
-0.103  -0.038   0.002
 0.003  -0.035   0.235
-0.110  -0.066   0.287
-0.105   0.291  -0.073
-0.010  -0.106  -0.123
-0.046   0.001  -0.103
```

So r₄₂ is 0.268 from the electrons plus 0.023 from the ions, or 0.291 pm/V. The estimate for d gives an error of 0.006, an error of 1.08 Å² in each atom's Raman slopes 0.082, the tests of the frequencies 0.000 and the error of ε∞ 0.010, which is 0.082 in quadrature. A slow field also strains the crystal, which adds a part that isn't included. The light's frequency is taken as zero.

The error bars are numerical, and rounded up. They leave out the functional's own error, which is usually the larger, and all effects of temperature.

## Ordering F1-128 (P1)

It stands for 19% of the polymorph at 300 K. Its modes are its own, so what follows isn't averaged with other orderings.

The modes are from r²SCAN+rVV10, and the response to a field from r²SCAN, in our DFT code.

A field changes the inverse of ε∞ by r times the field, which is the linear electro-optic effect. In a field too fast for the crystal to change its shape, r has two parts. The electrons' is −4d/n⁴ along a principal axis, from the second-harmonic tensor d that was calculated with the piezoelectricity. In pm/V, with the light's pairs xx, yy, zz, yz, xz and xy as rows and the field along x, y and z as columns, it is:

```
 0.086   0.027   0.033
 0.031  -0.046  -0.160
 0.134  -0.082  -0.216
 0.066  -0.188  -0.070
 0.040   0.065   0.113
 0.027   0.031   0.056
```

The ions' part comes from modes that both carry a dipole p and have a Raman tensor R. A field E moves the mode by p·E/ω², which changes ε∞ by 4πR/V times that. The dipoles and tensors are those calculated for the infrared and Raman spectra. Each mode gives the following to r₃₁, the largest entry of the whole, and to its own largest entry, in pm/V:

| cm⁻¹ | Symmetry | Size of p (e/√amu) | Size of R (Å²/√amu) | To r₃₁ | Its largest |
| --- | --- | --- | --- | --- | --- |
| 17.0 | A | 0.0062 | 0.141 | 0.0047 | 0.0089 |
| 17.4 | A | 0.0051 | 0.201 | 0.0001 | 0.0158 |
| 22.3 | A | 0.0026 | 0.360 | 0.0002 | 0.0098 |
| 23.3 | A | 0.0021 | 0.267 | -0.0059 | 0.0059 |
| 26.0 | A | 0.0082 | 0.185 | -0.0110 | 0.0110 |
| 26.3 | A | 0.0035 | 0.226 | -0.0034 | 0.0049 |
| 26.8 | A | 0.0065 | 0.338 | 0.0048 | 0.0079 |
| 27.4 | A | 0.0029 | 0.278 | 0.0049 | 0.0049 |
| 28.2 | A | 0.0028 | 0.330 | -0.0037 | 0.0086 |
| 28.6 | A | 0.0018 | 0.327 | 0.0048 | 0.0048 |
| 29.5 | A | 0.0060 | 0.212 | 0.0005 | 0.0056 |
| 30.5 | A | 0.0087 | 0.408 | -0.0138 | 0.0168 |
| 30.9 | A | 0.0096 | 0.405 | 0.0234 | 0.0234 |
| 32.0 | A | 0.0091 | 0.539 | 0.0125 | 0.0148 |
| 32.6 | A | 0.0037 | 0.639 | 0.0002 | 0.0053 |
| 33.0 | A | 0.0101 | 0.302 | -0.0018 | 0.0062 |
| 33.4 | A | 0.0067 | 0.477 | -0.0143 | 0.0143 |
| 33.6 | A | 0.0050 | 0.308 | 0.0078 | 0.0078 |
| 33.9 | A | 0.0084 | 1.005 | 0.0072 | 0.0315 |
| 34.3 | A | 0.0131 | 0.859 | -0.0549 | 0.0549 |
| 35.7 | A | 0.0064 | 0.521 | -0.0002 | 0.0109 |
| 36.1 | A | 0.0090 | 0.666 | 0.0104 | 0.0157 |
| 36.5 | A | 0.0100 | 2.083 | -0.0039 | 0.0555 |
| 37.6 | A | 0.0070 | 1.016 | 0.0009 | 0.0169 |
| 38.4 | A | 0.0115 | 1.940 | -0.0019 | 0.0593 |
| 38.8 | A | 0.0278 | 1.986 | 0.0003 | 0.1762 |
| 39.0 | A | 0.0121 | 0.933 | -0.0030 | 0.0250 |
| 40.1 | A | 0.0170 | 0.338 | 0.0057 | 0.0078 |
| 41.6 | A | 0.0197 | 0.259 | 0.0034 | 0.0098 |
| 43.6 | A | 0.0900 | 0.195 | 0.0004 | 0.0343 |
| 43.8 | A | 0.0911 | 0.387 | -0.0101 | 0.0876 |
| 44.5 | A | 0.0166 | 0.652 | 0.0052 | 0.0197 |
| 44.6 | A | 0.0318 | 0.390 | 0.0052 | 0.0291 |
| 45.0 | A | 0.0416 | 0.510 | -0.0249 | 0.0565 |
| 45.0 | A | 0.0177 | 0.464 | 0.0090 | 0.0137 |
| 46.3 | A | 0.0727 | 0.725 | 0.0715 | 0.1035 |
| 46.7 | A | 0.0643 | 0.603 | -0.0337 | 0.0746 |
| 47.3 | A | 0.0865 | 0.477 | -0.0153 | 0.0686 |
| 47.9 | A | 0.0695 | 0.344 | 0.0248 | 0.0421 |
| 48.4 | A | 0.1473 | 0.636 | 0.0075 | 0.1437 |
| 48.9 | A | 0.1336 | 0.748 | 0.0217 | 0.1707 |
| 49.1 | A | 0.0909 | 0.428 | 0.0233 | 0.0453 |
| 51.0 | A | 0.0477 | 0.846 | -0.0046 | 0.0666 |
| 51.3 | A | 0.0797 | 0.745 | 0.0170 | 0.1082 |
| 52.8 | A | 0.1168 | 0.211 | 0.0120 | 0.0424 |
| 53.5 | A | 0.0227 | 0.279 | -0.0024 | 0.0064 |
| 54.3 | A | 0.0208 | 0.742 | 0.0171 | 0.0227 |
| 55.8 | A | 0.0645 | 0.823 | 0.0114 | 0.0729 |
| 56.1 | A | 0.0703 | 0.497 | -0.0369 | 0.0412 |
| 58.3 | A | 0.0112 | 0.926 | -0.0078 | 0.0096 |
| 59.1 | A | 0.0550 | 0.555 | 0.0006 | 0.0243 |
| 59.9 | A | 0.0440 | 0.283 | -0.0042 | 0.0110 |
| 60.4 | A | 0.0188 | 0.835 | -0.0061 | 0.0186 |
| 61.5 | A | 0.0150 | 0.681 | -0.0021 | 0.0071 |
| 61.6 | A | 0.0362 | 0.527 | -0.0189 | 0.0216 |
| 62.0 | A | 0.0214 | 0.625 | 0.0080 | 0.0128 |
| 63.1 | A | 0.0100 | 0.458 | 0.0055 | 0.0055 |
| 63.3 | A | 0.0254 | 0.434 | -0.0057 | 0.0137 |
| 64.3 | A | 0.0149 | 0.619 | 0.0018 | 0.0076 |
| 65.0 | A | 0.0313 | 0.487 | -0.0040 | 0.0133 |
| 65.2 | A | 0.0099 | 0.888 | -0.0010 | 0.0073 |
| 66.0 | A | 0.0104 | 0.271 | 0.0001 | 0.0018 |
| 66.1 | A | 0.0080 | 0.898 | 0.0000 | 0.0071 |
| 68.0 | A | 0.0175 | 0.279 | 0.0006 | 0.0034 |
| 68.3 | A | 0.0321 | 1.609 | -0.0102 | 0.0488 |
| 71.6 | A | 0.0699 | 1.190 | 0.0118 | 0.0777 |
| 73.8 | A | 0.0350 | 0.841 | 0.0085 | 0.0182 |
| 76.4 | A | 0.0107 | 0.365 | -0.0001 | 0.0030 |
| 76.6 | A | 0.0007 | 0.248 | 0.0000 | 0.0001 |
| 77.4 | A | 0.0022 | 0.689 | 0.0000 | 0.0009 |
| 77.5 | A | 0.0045 | 0.987 | 0.0002 | 0.0031 |
| 78.3 | A | 0.0110 | 0.374 | 0.0002 | 0.0019 |
| 79.0 | A | 0.0037 | 0.053 | 0.0000 | 0.0001 |
| 92.9 | A | 0.2088 | 0.218 | -0.0063 | 0.0209 |
| 96.3 | A | 0.0775 | 0.343 | -0.0093 | 0.0098 |
| 97.0 | A | 0.2066 | 0.235 | -0.0102 | 0.0225 |
| 98.8 | A | 0.0511 | 0.760 | -0.0160 | 0.0160 |
| 101.5 | A | 0.0168 | 5.785 | 0.0000 | 0.0457 |
| 102.5 | A | 0.0149 | 6.025 | 0.0000 | 0.0414 |
| 112.1 | A | 0.0123 | 0.760 | -0.0044 | 0.0044 |
| 114.4 | A | 0.0427 | 0.723 | -0.0054 | 0.0065 |
| 115.8 | A | 0.0146 | 1.268 | 0.0087 | 0.0087 |
| 118.1 | A | 0.0191 | 0.834 | -0.0012 | 0.0041 |
| 122.1 | A | 0.0071 | 2.069 | -0.0033 | 0.0060 |
| 123.5 | A | 0.0033 | 1.817 | -0.0021 | 0.0021 |
| 129.8 | A | 0.0106 | 1.189 | 0.0005 | 0.0026 |
| 131.5 | A | 0.0133 | 1.439 | 0.0002 | 0.0047 |
| 140.9 | A | 0.0104 | 2.472 | -0.0005 | 0.0083 |
| 141.1 | A | 0.0086 | 7.316 | -0.0074 | 0.0213 |
| 144.1 | A | 0.0395 | 1.463 | 0.0084 | 0.0107 |
| 146.7 | A | 0.0928 | 0.329 | -0.0034 | 0.0079 |
| 151.2 | A | 0.1607 | 0.976 | 0.0135 | 0.0318 |
| 153.1 | A | 0.1335 | 0.343 | -0.0007 | 0.0081 |
| 156.9 | A | 0.0117 | 1.665 | 0.0037 | 0.0037 |
| 160.8 | A | 0.0169 | 11.995 | -0.0540 | 0.0540 |
| 166.6 | A | 0.1557 | 0.478 | 0.0020 | 0.0124 |
| 168.0 | A | 0.0490 | 10.230 | 0.0470 | 0.1101 |
| 168.7 | A | 0.1626 | 2.124 | -0.0220 | 0.0854 |
| 172.4 | A | 0.0110 | 7.709 | -0.0031 | 0.0197 |
| 176.7 | A | 0.0212 | 6.452 | 0.0033 | 0.0301 |
| 178.9 | A | 0.0202 | 2.682 | 0.0018 | 0.0106 |
| 183.3 | A | 0.0864 | 0.220 | -0.0011 | 0.0017 |
| 184.3 | A | 0.1401 | 0.565 | 0.0048 | 0.0104 |
| 186.2 | A | 0.1253 | 0.427 | 0.0000 | 0.0057 |
| 190.4 | A | 0.0820 | 1.034 | 0.0000 | 0.0127 |
| 192.7 | A | 0.0327 | 1.433 | 0.0016 | 0.0075 |
| 194.9 | A | 0.0636 | 0.957 | 0.0011 | 0.0055 |
| 196.7 | A | 0.2790 | 0.187 | 0.0000 | 0.0086 |
| 200.4 | A | 0.0309 | 0.603 | -0.0012 | 0.0025 |
| 209.0 | A | 0.2114 | 0.819 | 0.0004 | 0.0167 |
| 211.5 | A | 0.2703 | 1.376 | 0.0148 | 0.0369 |
| 213.9 | A | 0.1744 | 1.207 | 0.0045 | 0.0202 |
| 217.4 | A | 0.1026 | 0.858 | 0.0021 | 0.0071 |
| 280.9 | A | 0.2757 | 6.373 | -0.0021 | 0.1240 |
| 283.0 | A | 0.1078 | 0.755 | 0.0001 | 0.0048 |
| 284.0 | A | 0.2340 | 3.230 | -0.0009 | 0.0458 |
| 286.3 | A | 0.1444 | 8.398 | 0.0008 | 0.0873 |

Together with the electrons' part, the tensor at zero strain is:

```
 0.113   0.023   0.104
 0.021  -0.040  -0.060
 0.148  -0.074  -0.146
 0.024  -0.117  -0.064
 0.075   0.038   0.135
 0.031   0.031   0.060
```

So r₃₁ is 0.134 from the electrons plus 0.014 from the ions, or 0.148 pm/V. The estimate for d gives an error of 0.005, an error of 1.23 Å² in each atom's Raman slopes 0.108, the tests of the frequencies 0.000 and the error of ε∞ 0.005, which is 0.109 in quadrature. A slow field also strains the crystal, which adds a part that isn't included. The light's frequency is taken as zero.

The error bars are numerical, and rounded up. They leave out the functional's own error, which is usually the larger, and all effects of temperature.
